# Local structure and the atoms' vibrations: Sc2SnI8, polymorph S7

The nominal charges in Sc2SnI8 are Sc +3, Sn +2 and I -1.

Local structure and the atoms' vibrations of polymorph S7: near contacts, from the learned potential's harmonic phonons
| Pair | Contacts in the primitive cell | Mean length (Å) | Static variance (Å²) | Thermal σ² at 20 K (Å²) | At 300 K | Range of lengths (Å) | Range of σ² at 300 K |
| --- | --- | --- | --- | --- | --- | --- | --- |
| Sc–I | 48 | 2.875 | 0.0001 | 0.0028 | 0.0076 | 2.863 to 2.890 | 0.0070 to 0.0084 |
| Sn–I from 2.97 Å | 16 | 3.043 | 0.0050 | 0.0026 | 0.0108 | 2.971 to 3.132 | 0.0086 to 0.0134 |
| Sn–I from 3.36 Å | 8 | 3.382 | 0.0003 | 0.0038 | 0.0228 | 3.363 to 3.407 | 0.0223 to 0.0233 |

The atoms' vibrations in S7, where β is the reduced partition function ratio for a nominal isotope one unit heavier than the element's mean mass
| Element | Kinetic energy at 300 K (meV) | Mean force constant (N/m) | 1000 ln β per mass unit at 300 K | At 600 K |
| --- | --- | --- | --- | --- |
| Sc | 41.83 | 111 | 2.57 | 0.65 |
| Sn | 39.49 | 67 | 0.23 | 0.06 |
| I | 39.35 | 58 | 0.17 | 0.04 |

Limits and warnings
The motion is harmonic, so the peaks are symmetric. These values have no error bar of their own.
With the force constants interpolated between the supercell's own wave vectors, S7 has imaginary modes down to 0.17i THz, which are left out of any sum that meets them. At q = (0, 1/5, −1/10) in the conventional cell's reciprocal axes, interpolation gives 0.17i THz, and a supercell that holds that wave vector gives 0.19 THz. So that mode is an artefact of the interpolation.
For Sn in S7 43% of the rms force isn't harmonic at 600 K, so that element's motion is rough from there.
No separate long-range electric term is added to the phonons, so the splitting of longitudinal from transverse optical modes is missing at Γ and rough near it.

Wall time and hardware
The phonons, the pair distributions and the neutron spectra together, in the learned potential, for S7 (44 atoms in the cell): 35 s on one H100 and 20 CPU cores, both shared with up to five other calculations.
